# Searches of neighbouring compositions: K3Na7Li8Si6O3F36

DFT here is VASP in r²SCAN+rVV10. “The potential” is a learned interatomic potential.

KNa3Li2Si2OF12, as DFT relaxed it:
P1; a 5.194, b 5.712, c 9.423, α 75.7, β 89.4, γ 64.3
K 0.549 0.000 0.098
Na 0.909 0.220 0.266
Na 0.811 0.205 0.650
Na 0.490 0.873 0.527
Li 0.222 0.698 0.062
Li 0.826 0.391 0.941
Si 0.192 0.562 0.749
Si 0.217 0.530 0.413
O 0.307 0.539 0.582
F 0.606 0.540 0.078
F 0.146 0.502 0.239
F 0.082 0.318 0.773
F 0.846 0.795 0.683
F 0.091 0.290 0.476
F 0.877 0.780 0.389
F 0.277 0.816 0.747
F 0.531 0.331 0.835
F 0.087 0.575 0.927
F 0.551 0.271 0.417
F 0.335 0.764 0.333
F 0.025 0.049 0.064
K has 6 F at 2.57–2.92 Å; Na has 7 O/F at 2.19–2.57 Å; Li has 4 or 5 F at 1.79–2.06 Å; Si has 6 O/F at 1.68–1.76 Å.

The relaxation of KNa3Li2Si2OF12 on the coarser k-mesh, printed by the script:
step   energy/eV  volume/Å³  force/(eV/Å)  pressure/GPa  cycles
   1  -151.13135    244.965        0.3927         0.811      10
   2  -151.13057    240.098        0.3917          1.78      13
   3   -151.1593    242.693        0.0218        -0.031      15

VASP's OSZICAR for KNa3Li2Si2OF12, on the final 5×5×3 k-mesh:
       N       E                     dE             d eps       ncg     rms          rms(c)
DAV:   1    -0.151205738971E+03   -0.15121E+03   -0.30753E+00  9688   0.142E+01    0.296E+00
DAV:   2    -0.151172126651E+03    0.33612E-01   -0.34416E-01 11240   0.601E+00    0.248E+00
DAV:   3    -0.151162578244E+03    0.95484E-02   -0.45614E-02 11464   0.183E+00    0.120E+00
DAV:   4    -0.151160613796E+03    0.19644E-02   -0.61575E-03 12336   0.792E-01    0.335E-01
DAV:   5    -0.151159516725E+03    0.10971E-02   -0.21185E-03 12008   0.382E-01    0.101E-01
DAV:   6    -0.151159363494E+03    0.15323E-03   -0.61856E-04 11752   0.195E-01    0.804E-02
DAV:   7    -0.151159088951E+03    0.27454E-03   -0.18224E-04 11904   0.158E-01    0.248E-02
DAV:   8    -0.151159031655E+03    0.57296E-04   -0.11843E-04 12280   0.102E-01    0.340E-02
DAV:   9    -0.151159029314E+03    0.23407E-05   -0.57182E-05 11320   0.501E-02
   1 F= -.15115903E+03 E0= -.15115903E+03  d E =-.212738E-13

KNa3Li3Si2OF13, as DFT relaxed it:
P1; a 5.292, b 7.162, c 7.785, α 65.6, β 89.4, γ 88.6
K 0.963 0.398 0.047
Na 0.530 0.221 0.756
Na 0.912 0.674 0.416
Na 0.982 0.016 0.584
Li 0.519 0.820 0.965
Li 0.486 0.034 0.232
Li 0.015 0.940 0.043
Si 0.413 0.670 0.634
Si 0.454 0.437 0.353
O 0.513 0.553 0.497
F 0.338 0.019 0.019
F 0.710 0.277 0.444
F 0.806 0.964 0.856
F 0.649 0.603 0.179
F 0.829 0.005 0.206
F 0.259 0.264 0.513
F 0.200 0.593 0.240
F 0.411 0.309 0.210
F 0.675 0.813 0.585
F 0.553 0.490 0.831
F 0.136 0.541 0.691
F 0.312 0.795 0.775
F 0.261 0.866 0.448
K has 8 F at 2.64–3.15 Å; Na has 6 or 7 O/F at 2.20–2.55 Å; Li has 3 or 4 F at 1.78–2.01 Å; Si has 6 O/F at 1.68–1.75 Å.

The relaxation of KNa3Li3Si2OF13 on the coarser k-mesh, printed by the script:
step   energy/eV  volume/Å³  force/(eV/Å)  pressure/GPa  cycles
   1  -163.90305    271.809        0.3798         0.758       9
   2  -163.90446    266.408        0.3907          1.68      12
   3  -163.93618    268.581        0.0294        -0.008      15

VASP's OSZICAR for KNa3Li3Si2OF13, on the final 5×4×4 k-mesh:
       N       E                     dE             d eps       ncg     rms          rms(c)
DAV:   1    -0.163959943842E+03   -0.16396E+03   -0.34125E+00 11344   0.146E+01    0.304E+00
DAV:   2    -0.163944660696E+03    0.15283E-01   -0.22954E-01 13592   0.465E+00    0.251E+00
DAV:   3    -0.163937332512E+03    0.73282E-02   -0.41436E-02 12928   0.180E+00    0.914E-01
DAV:   4    -0.163936649870E+03    0.68264E-03   -0.58078E-03 13848   0.639E-01    0.192E-01
DAV:   5    -0.163936496614E+03    0.15326E-03   -0.69082E-04 12536   0.190E-01    0.838E-02
DAV:   6    -0.163936426132E+03    0.70482E-04   -0.10131E-04 12920   0.762E-02    0.537E-02
DAV:   7    -0.163936364490E+03    0.61642E-04   -0.46135E-05 11288   0.672E-02    0.105E-02
DAV:   8    -0.163936356033E+03    0.84566E-05   -0.28040E-05  9904   0.407E-02    0.121E-02
DAV:   9    -0.163936354354E+03    0.16792E-05   -0.52072E-06  5832   0.213E-02
   1 F= -.16393635E+03 E0= -.16393635E+03  d E =-.458778E-11

KNa2Li3Si2OF12, as DFT relaxed it:
P1; a 5.615, b 7.176, c 7.284, α 108.6, β 104.5, γ 109.2
K 0.355 0.630 0.691
Na 0.074 0.088 0.784
Na 0.153 0.668 0.150
Li 0.297 0.102 0.205
Li 0.764 0.932 0.232
Li 0.699 0.142 0.037
Si 0.693 0.525 0.345
Si 0.624 0.233 0.612
O 0.587 0.369 0.465
F 0.938 0.013 0.064
F 0.646 0.079 0.756
F 0.435 0.917 0.067
F 0.917 0.422 0.288
F 0.782 0.672 0.204
F 0.444 0.313 0.102
F 0.928 0.438 0.810
F 0.329 0.004 0.425
F 0.476 0.638 0.370
F 0.440 0.315 0.741
F 0.817 0.127 0.500
F 0.952 0.739 0.568
K has 8 O/F at 2.58–2.94 Å; Na has 6 F at 2.21–2.50 Å; Li has 4 or 5 O/F at 1.80–2.21 Å; Si has 6 O/F at 1.68–1.76 Å.

The relaxation of KNa2Li3Si2OF12 on the coarser k-mesh, printed by the script:
step   energy/eV  volume/Å³  force/(eV/Å)  pressure/GPa  cycles
   1  -151.96976    243.309        0.3732         0.922      10
   2  -151.96943    238.473        0.3772         1.798      12
   3  -152.00001      241.1        0.0316        -0.088      14

VASP's OSZICAR for KNa2Li3Si2OF12, on the final 5×4×4 k-mesh:
       N       E                     dE             d eps       ncg     rms          rms(c)
DAV:   1    -0.152024736214E+03   -0.15202E+03   -0.31936E+00 10256   0.146E+01    0.305E+00
DAV:   2    -0.152006985075E+03    0.17751E-01   -0.19646E-01 12608   0.426E+00    0.260E+00
DAV:   3    -0.152000391744E+03    0.65933E-02   -0.37618E-02 11624   0.155E+00    0.992E-01
DAV:   4    -0.152000071022E+03    0.32072E-03   -0.49960E-03 13216   0.637E-01    0.194E-01
DAV:   5    -0.152000112591E+03   -0.41569E-04   -0.37476E-04 11784   0.123E-01    0.854E-02
DAV:   6    -0.152000075842E+03    0.36749E-04   -0.59131E-05 11616   0.642E-02    0.496E-02
DAV:   7    -0.152000040474E+03    0.35367E-04   -0.24703E-05  9312   0.434E-02    0.547E-03
DAV:   8    -0.152000034567E+03    0.59072E-05   -0.64486E-06  5664   0.248E-02
   1 F= -.15200003E+03 E0= -.15200003E+03  d E =-.471602E-49

KNa2Li2Si2OF11, as DFT relaxed it:
P1; a 7.623, b 7.650, c 8.059, α 70.3, β 78.9, γ 78.3
K 0.419 0.414 0.637
K 0.911 0.923 0.633
Na 0.790 0.313 0.227
Na 0.075 0.164 0.930
Na 0.285 0.764 0.258
Na 0.566 0.678 0.931
Li 0.677 0.671 0.305
Li 0.909 0.889 0.193
Li 0.185 0.157 0.298
Li 0.406 0.392 0.193
Si 0.058 0.613 0.020
Si 0.000 0.470 0.450
Si 0.566 0.118 0.021
Si 0.507 0.978 0.449
O 0.957 0.602 0.234
O 0.460 0.107 0.233
F 0.004 0.855 0.958
F 0.122 0.373 0.080
F 0.267 0.637 0.058
F 0.862 0.588 0.964
F 0.778 0.514 0.523
F 0.966 0.264 0.425
F 0.226 0.410 0.379
F 0.154 0.630 0.811
F 0.553 0.530 0.234
F 0.043 0.344 0.660
F 0.053 0.660 0.481
F 0.517 0.362 0.962
F 0.623 0.879 0.079
F 0.774 0.137 0.067
F 0.371 0.105 0.955
F 0.289 0.036 0.525
F 0.455 0.773 0.437
F 0.726 0.895 0.378
F 0.668 0.137 0.813
F 0.074 0.009 0.228
F 0.551 0.857 0.660
F 0.580 0.164 0.467
K has 10 or 11 F at 2.65–3.15 Å; Na has 5 or 6 F at 2.14–2.49 Å; Li has 5 or 6 O/F at 1.81–2.11 Å; Si has 6 O/F at 1.68–1.75 Å.

The relaxation of KNa2Li2Si2OF11 on the coarser k-mesh, printed by the script:
step   energy/eV  volume/Å³  force/(eV/Å)  pressure/GPa  cycles
   1  -277.88607    435.078        0.3932         1.018      11
   2  -277.88859    426.426        0.4107         1.887      12
   3  -277.94345    429.419        0.0264         0.041      12

VASP's OSZICAR for KNa2Li2Si2OF11, on the final 3×3×3 k-mesh:
       N       E                     dE             d eps       ncg     rms          rms(c)
DAV:   1    -0.277977946346E+03   -0.27798E+03   -0.58027E+00  6344   0.160E+01    0.388E+00
DAV:   2    -0.277959760730E+03    0.18186E-01   -0.50828E-01  6944   0.550E+00    0.348E+00
DAV:   3    -0.277944461052E+03    0.15300E-01   -0.76916E-02  7712   0.194E+00    0.165E+00
DAV:   4    -0.277942430901E+03    0.20302E-02   -0.12555E-02  7864   0.716E-01    0.209E-01
DAV:   5    -0.277942272563E+03    0.15834E-03   -0.28532E-03  6608   0.421E-01    0.112E-01
DAV:   6    -0.277942122847E+03    0.14972E-03   -0.25413E-04  7232   0.101E-01    0.507E-02
DAV:   7    -0.277942035303E+03    0.87545E-04   -0.10881E-04  6840   0.803E-02    0.167E-02
DAV:   8    -0.277942019946E+03    0.15357E-04   -0.56987E-05  5416   0.499E-02    0.124E-02
DAV:   9    -0.277942019199E+03    0.74699E-06   -0.25981E-05  3592   0.369E-02
   1 F= -.27794202E+03 E0= -.27794202E+03  d E =-.927140E-11

SiO2, as DFT relaxed it:
P3221; a 4.863, b 4.863, c 5.373, α 90.0, β 90.0, γ 120.0
Si 3a 0.000 0.464 0.333
O 6c 0.132 0.722 0.556
Si has 4 O at 1.61–1.62 Å.

The relaxation of SiO2 on the coarser k-mesh, printed by the script:
step  energy/eV  volume/Å³  force/(eV/Å)  pressure/GPa  cycles
   1  -88.07695    113.867        0.0463        -0.839       9
   2  -88.09082    111.604        0.0394        -0.393      10
   3  -88.09409    109.808         0.026        -0.094      11
   4  -88.09419    110.044        0.0043         0.047      11

VASP's OSZICAR for SiO2, on the final 6×6×4 k-mesh:
       N       E                     dE             d eps       ncg     rms          rms(c)
DAV:   1    -0.881261373194E+02   -0.88126E+02   -0.13329E+00  2960   0.824E+00    0.309E+00
DAV:   2    -0.880983415840E+02    0.27796E-01   -0.99596E-02  3472   0.250E+00    0.250E+00
DAV:   3    -0.880947841023E+02    0.35575E-02   -0.27158E-02  3616   0.875E-01    0.635E-01
DAV:   4    -0.880943534853E+02    0.43062E-03   -0.31748E-03  3808   0.584E-01    0.208E-01
DAV:   5    -0.880942916374E+02    0.61848E-04   -0.31457E-04  3312   0.106E-01    0.732E-02
DAV:   6    -0.880943039136E+02   -0.12276E-04   -0.28413E-05  3408   0.326E-02    0.492E-02
DAV:   7    -0.880943063316E+02   -0.24180E-05   -0.53708E-06  2640   0.245E-02
   1 F= -.88094306E+02 E0= -.88094306E+02  d E =-.463341E-27

K2SiF6, as DFT relaxed it:
Fm-3m; a 7.918, b 7.918, c 7.918, α 90.0, β 90.0, γ 90.0
K 8c 0.250 0.250 0.750
Si 4a 0.000 0.000 0.000
F 24e 0.000 0.000 0.786
K has 12 F at 2.81 Å; Si has 6 F at 1.70 Å.

The relaxation of K2SiF6 on the coarser k-mesh, printed by the script:
step  energy/eV  volume/Å³  force/(eV/Å)  pressure/GPa  cycles
   1  -72.89575    129.917        0.0582        -0.801       9
   2  -72.90802    127.336         0.065        -0.195       9
   3  -72.91222    125.287        0.0068        -0.068      11
   4  -72.91257    124.605        0.0014         -0.02      10
   5  -72.91172    124.097        0.0009         0.052      10

VASP's OSZICAR for K2SiF6, on the final 5×5×5 k-mesh:
       N       E                     dE             d eps       ncg     rms          rms(c)
DAV:   1    -0.729292234379E+02   -0.72929E+02   -0.16201E+00  1376   0.144E+01    0.176E+00
DAV:   2    -0.729138767528E+02    0.15347E-01   -0.55493E-02  1520   0.207E+00    0.154E+00
DAV:   3    -0.729118302336E+02    0.20465E-02   -0.19546E-02  1504   0.790E-01    0.545E-01
DAV:   4    -0.729117972332E+02    0.33000E-04   -0.18901E-03  1600   0.508E-01    0.143E-01
DAV:   5    -0.729117889870E+02    0.82462E-05   -0.18933E-04  1584   0.878E-02    0.550E-02
DAV:   6    -0.729117976089E+02   -0.86219E-05   -0.44862E-05  1456   0.608E-02    0.263E-02
DAV:   7    -0.729117952864E+02    0.23225E-05   -0.43413E-06  1024   0.303E-02
   1 F= -.72911795E+02 E0= -.72911795E+02  d E =-.755632E-21

The lowest states of the two searches for KNa2Li3Si2OF12, in the potential:
group  atoms  Å³/atom  meV/atom
P1        21    11.59       0.0
P1        63    11.55       2.2
P1        63    11.61       3.0
P1        63    11.62       3.2
P1        63    11.79       4.3
P1        63    11.56       5.4
P1        21    11.34       7.8
P1        42    11.85       9.0
P1        42    11.81       9.4
P1        42    11.78      10.9
P1        42    11.80      11.8
P1        42    11.90      12.0

The lowest of them:
P1; a 5.647, b 7.213, c 7.288, α 108.6, β 104.6, γ 109.3
K 0.346 0.626 0.688
Na 0.079 0.086 0.778
Na 0.149 0.668 0.152
Li 0.298 0.101 0.204
Li 0.761 0.931 0.233
Li 0.706 0.140 0.039
Si 0.688 0.522 0.343
Si 0.629 0.235 0.612
O 0.588 0.363 0.460
F 0.941 0.014 0.073
F 0.656 0.089 0.761
F 0.437 0.919 0.067
F 0.910 0.423 0.283
F 0.775 0.673 0.207
F 0.440 0.314 0.102
F 0.929 0.442 0.806
F 0.337 0.006 0.429
F 0.472 0.632 0.371
F 0.446 0.317 0.738
F 0.819 0.129 0.502
F 0.945 0.733 0.566
K has 8 O/F at 2.58–3.01 Å; Na has 6 F at 2.24–2.60 Å; Li has 4 or 5 O/F at 1.79–1.97 Å; Si has 6 O/F at 1.67–1.75 Å.

The lowest states of the two searches for KNa3Li3Si2OF13, in the potential:
group  atoms  Å³/atom  meV/atom
P1        23    11.82       0.0
P1        46    12.07       0.8
P1        23    11.87       2.1
P1        46    11.87       2.1
P1        46    11.73       2.8
P1        23    11.88       4.4
P1        46    12.10       4.7
P1        46    11.70       4.7
P1        23    11.89       5.2
P1        23    11.72       5.4
P1        23    11.74       5.8
P1        46    11.90       5.9

The lowest of them:
P1; a 5.304, b 7.216, c 7.799, α 65.6, β 89.4, γ 88.9
K 0.961 0.405 0.046
Na 0.531 0.220 0.758
Na 0.913 0.676 0.415
Na 0.981 0.017 0.582
Li 0.521 0.820 0.964
Li 0.487 0.036 0.231
Li 0.012 0.954 0.037
Si 0.416 0.669 0.633
Si 0.451 0.435 0.355
O 0.512 0.554 0.495
F 0.339 0.014 0.020
F 0.709 0.281 0.442
F 0.806 0.965 0.856
F 0.637 0.600 0.177
F 0.828 0.009 0.202
F 0.265 0.262 0.519
F 0.196 0.582 0.248
F 0.405 0.305 0.216
F 0.677 0.810 0.584
F 0.556 0.490 0.826
F 0.141 0.542 0.691
F 0.320 0.790 0.775
F 0.265 0.864 0.450
K has 7 F at 2.65–3.13 Å; Na has 6 or 7 O/F at 2.20–2.61 Å; Li has 3 or 4 F at 1.77–2.03 Å; Si has 6 O/F at 1.68–1.74 Å.

The lowest states of the two searches for KNa2Li2Si2OF11, in the potential:
group  atoms  Å³/atom  meV/atom
P1        38    11.45       0.0
P1        19    11.43       0.1
P1        19    12.20       0.3
P1        19    11.62       2.1
P1        38    11.62       2.1
P1        57    11.37       3.0
P1        38    11.92       7.5
P1        38    12.11       7.6
P1        19    12.17       7.6
P1        19    12.01       8.1
P1        19    11.84       8.4
P1        38    11.82       8.9

The lowest of them:
P1; a 7.655, b 7.676, c 8.099, α 70.3, β 79.4, γ 78.2
K 0.423 0.414 0.639
K 0.911 0.925 0.635
Na 0.788 0.311 0.230
Na 0.075 0.166 0.928
Na 0.281 0.757 0.264
Na 0.564 0.682 0.930
Li 0.678 0.670 0.300
Li 0.910 0.890 0.195
Li 0.187 0.154 0.293
Li 0.406 0.392 0.196
Si 0.057 0.613 0.022
Si 0.001 0.470 0.449
Si 0.565 0.120 0.023
Si 0.508 0.978 0.446
O 0.959 0.603 0.234
O 0.462 0.108 0.233
F 0.005 0.853 0.961
F 0.117 0.375 0.081
F 0.265 0.634 0.060
F 0.860 0.593 0.967
F 0.780 0.509 0.516
F 0.974 0.266 0.419
F 0.227 0.415 0.382
F 0.149 0.629 0.815
F 0.554 0.530 0.232
F 0.042 0.342 0.656
F 0.046 0.658 0.484
F 0.519 0.361 0.965
F 0.619 0.882 0.079
F 0.772 0.134 0.070
F 0.371 0.113 0.955
F 0.292 0.033 0.520
F 0.460 0.775 0.431
F 0.726 0.898 0.378
F 0.665 0.138 0.817
F 0.077 0.007 0.226
F 0.552 0.855 0.656
F 0.577 0.162 0.469
K has 10 F at 2.67–3.14 Å; Na has 5 or 6 F at 2.15–2.56 Å; Li has 5 or 6 O/F at 1.80–2.16 Å; Si has 6 O/F at 1.67–1.74 Å.

The lowest states of the two searches for K2Na3Li3Si2OF14, in the potential:
group  atoms  Å³/atom  meV/atom
P1        25    12.47       0.0
P1        50    12.78       0.2
P1        50    12.52       1.4
P1        50    12.70       2.7
P1        25    11.90       2.8
P1        50    12.72       3.6
P1        25    12.56       6.6
P1        50    13.22       6.7
P1        50    13.10       8.6
P1        50    13.06       9.0
P1        50    13.25      10.2
P1        50    13.07      10.8

The lowest of them:
P1; a 5.654, b 7.254, c 8.304, α 102.8, β 107.5, γ 95.5
K 0.417 0.732 0.956
K 0.288 0.146 0.626
Na 0.880 0.921 0.824
Na 0.873 0.452 0.980
Na 0.309 0.638 0.480
Li 0.718 0.998 0.351
Li 0.152 0.873 0.232
Li 0.716 0.654 0.349
Si 0.414 0.282 0.192
Si 0.819 0.422 0.581
O 0.588 0.421 0.396
F 0.902 0.665 0.622
F 0.952 0.760 0.017
F 0.623 0.130 0.180
F 0.567 0.430 0.102
F 0.465 0.799 0.307
F 0.260 0.132 0.271
F 0.193 0.423 0.185
F 0.035 0.391 0.480
F 0.971 0.848 0.375
F 0.757 0.179 0.557
F 0.624 0.453 0.704
F 0.479 0.874 0.719
F 0.234 0.154 0.983
F 0.054 0.431 0.771
K has 7 or 8 F at 2.49–2.97 Å; Na has 4 to 6 O/F at 2.13–2.62 Å; Li has 4 or 5 O/F at 1.76–2.19 Å; Si has 6 O/F at 1.68–1.74 Å.

The lowest states of the two searches for KNa3Li4Si3O2F16, in the potential:
group  atoms  Å³/atom  meV/atom
P1        58    11.03       0.0
P1        58    11.07       0.5
P1        58    10.69       1.6
P1        58    11.08       2.2
P1        58    11.10       4.3
P1        58    12.17       6.0
P1        58    12.49       6.5
P1        58    12.31       6.6
P1        58    12.63       6.8
P1        58    11.53       7.2
P1        58    12.38       7.9
P1        58    12.33       8.2

The lowest of them:
P1; a 7.603, b 9.240, c 10.077, α 105.8, β 105.4, γ 97.8
K 0.366 0.564 0.382
K 0.915 0.725 0.084
Na 0.956 0.731 0.589
Na 0.541 0.103 0.587
Na 0.872 0.022 0.889
Na 0.537 0.099 0.077
Na 0.350 0.586 0.866
Na 0.871 0.015 0.403
Li 0.205 0.306 0.525
Li 0.687 0.370 0.456
Li 0.161 0.855 0.407
Li 0.708 0.614 0.765
Li 0.208 0.319 0.026
Li 0.657 0.371 0.941
Li 0.155 0.852 0.913
Li 0.729 0.612 0.292
Si 0.249 0.139 0.272
Si 0.452 0.855 0.225
Si 0.939 0.342 0.234
Si 0.249 0.134 0.779
Si 0.448 0.854 0.726
Si 0.949 0.345 0.741
O 0.100 0.256 0.312
O 0.406 0.030 0.248
O 0.094 0.246 0.814
O 0.415 0.033 0.767
F 0.076 0.416 0.147
F 0.183 0.047 0.388
F 0.579 0.899 0.401
F 0.792 0.445 0.667
F 0.637 0.908 0.679
F 0.079 0.013 0.124
F 0.780 0.278 0.808
F 0.328 0.248 0.178
F 0.308 0.804 0.550
F 0.019 0.503 0.378
F 0.259 0.776 0.260
F 0.424 0.271 0.435
F 0.697 0.561 0.444
F 0.481 0.666 0.679
F 0.838 0.200 0.580
F 0.912 0.774 0.826
F 0.096 0.418 0.659
F 0.190 0.048 0.900
F 0.583 0.880 0.896
F 0.774 0.440 0.156
F 0.646 0.911 0.183
F 0.081 0.000 0.635
F 0.776 0.273 0.303
F 0.319 0.231 0.674
F 0.322 0.789 0.044
F 0.040 0.503 0.888
F 0.254 0.774 0.763
F 0.417 0.275 0.937
F 0.629 0.542 0.897
F 0.504 0.673 0.196
F 0.832 0.193 0.077
F 0.919 0.779 0.356
K has 6 or 7 F at 2.44–2.89 Å; Na has 5 to 8 O/F at 2.17–2.80 Å; Li has 4 O/F at 1.76–2.11 Å; Si has 6 O/F at 1.67–1.81 Å.

The lowest states of the two searches for KNa3Li2Si2OF12, in the potential:
group  atoms  Å³/atom  meV/atom
P1        21    11.66       0.0
P1        21    11.66       0.0
P1        42    11.86       8.1
P1        21    12.41       8.1
P1        42    11.82       8.2
P1        42    11.68       8.7
P1        42    11.67       9.1
P1        42    12.09       9.3
P1        21    12.09       9.3
P1        21    12.09       9.3
P1        63    11.71      10.3
P1        63    11.76      10.6

The lowest of them:
P1; a 5.209, b 5.744, c 9.440, α 75.7, β 89.3, γ 64.2
K 0.553 0.994 0.097
Na 0.908 0.225 0.265
Na 0.813 0.205 0.650
Na 0.493 0.872 0.528
Li 0.223 0.697 0.062
Li 0.827 0.386 0.942
Si 0.190 0.563 0.749
Si 0.217 0.530 0.414
O 0.304 0.536 0.583
F 0.606 0.539 0.076
F 0.149 0.505 0.240
F 0.073 0.326 0.773
F 0.849 0.798 0.683
F 0.097 0.289 0.475
F 0.878 0.774 0.390
F 0.281 0.811 0.746
F 0.524 0.330 0.835
F 0.087 0.579 0.925
F 0.551 0.276 0.417
F 0.330 0.765 0.335
F 0.026 0.047 0.064
K has 6 F at 2.57–2.94 Å; Na has 7 O/F at 2.20–2.64 Å; Li has 4 or 5 F at 1.78–2.07 Å; Si has 6 O/F at 1.68–1.75 Å.
